# A search for hops corrected by DFT for S38: Ag4B2OF8

Its self-consistent runs
| Program | Functional | Cutoff (eV) | Cell | Å³/atom | k-points | Energy (eV) | Pressure (GPa) | Largest force (eV/Å) |
| --- | --- | --- | --- | --- | --- | --- | --- | --- |
| VASP | r2scan+rvv10 (charge +1) | 600 | Ag33B16O8F64 | 12.141 | 1 | −1208.98669 | −0.611 | 0.3690 |
| VASP | r2scan+rvv10 (charge +1) | 600 | Ag33B16O8F64 | 12.141 | 1 | −1209.06494 | −0.563 | 0.0540 |
| VASP | r2scan+rvv10 (charge +1) | 600 | Ag33B16O8F64 | 12.141 | 1 | −1208.97515 | −0.601 | 0.3314 |
| VASP | r2scan+rvv10 (charge +1) | 600 | Ag33B16O8F64 | 12.141 | 1 | −1209.06337 | −0.559 | 0.0555 |
| VASP | r2scan+rvv10 (charge +1) | 600 | Ag33B16O8F64 | 12.141 | 1 | −1208.94743 | −0.640 | 0.3599 |
| VASP | r2scan+rvv10 (charge +1) | 600 | Ag33B16O8F64 | 12.141 | 1 | −1209.03315 | −0.564 | 0.0573 |
| VASP | r2scan+rvv10 (charge +1) | 600 | Ag33B16O8F64 | 12.141 | 1 | −1208.88676 | −0.694 | 0.3413 |
| VASP | r2scan+rvv10 (charge +1) | 600 | Ag33B16O8F64 | 12.141 | 1 | −1209.02073 | −0.639 | 0.0706 |
| VASP | r2scan+rvv10 (charge +1) | 600 | Ag33B16O8F64 | 12.141 | 1 | −1208.95033 | −0.642 | 0.3733 |
| VASP | r2scan+rvv10 (charge +1) | 600 | Ag33B16O8F64 | 12.141 | 1 | −1209.03546 | −0.567 | 0.0613 |
| VASP | r2scan+rvv10 (charge +1) | 600 | Ag33B16O8F64 | 12.141 | 1 | −1208.98689 | −0.613 | 0.3663 |
| VASP | r2scan+rvv10 (charge +1) | 600 | Ag33B16O8F64 | 12.141 | 1 | −1209.06436 | −0.552 | 0.0533 |
| VASP | r2scan+rvv10 (charge +1) | 600 | Ag33B16O8F64 | 12.141 | 1 | −1208.99400 | −0.622 | 0.3489 |
| VASP | r2scan+rvv10 (charge +1) | 600 | Ag33B16O8F64 | 12.141 | 1 | −1209.06571 | −0.553 | 0.0487 |
